# The study of a defect in HSE06 for F1-1: Na5Zn3CuSi3Se3Cl18

Its self-consistent runs, the preliminary ones and those for corrections included. Energies and band edges depend on the cutoff and k-points, and different programs and functionals share no zero. A gap that is reported also takes in k-points off these meshes
| Program | Functional | Cutoff (eV) | Cell | Å³/atom | k-points | Energy (eV) | Band edges on its mesh (eV) | Pressure (GPa) | Largest force (eV/Å) |
| --- | --- | --- | --- | --- | --- | --- | --- | --- | --- |
| Our DFT code | r2scan+rvv10 | 500 | Na5Cu1Zn3Si3Se3Cl18 | 25.262 | 10 | −61929.11468 | 3.2318 6.2224 | 0.059 | 0.0391 |
| Our DFT code | r2scan+rvv10 | 500 | Na5Cu1Zn3Si3Se3Cl18 | 25.351 | 10 | −61929.11719 | 3.2088 6.1906 | −0.000 | 0.0041 |
| Our DFT code | r2scan+rvv10 | 500 | Na5Cu1Zn3Si3Se3Cl18 | 25.351 | 30 | −61929.11730 | 3.2088 6.1906 | −0.000 | 0.0041 |
| Our DFT code | r2scan (the frozen core as stored) | 500 | Na5Cu1Zn3Si3Se3Cl18 | 25.351 | 10 | −61952.94587 | 3.2239 6.2505 | 0.576 | 0.0611 |
| Our DFT code | r2scan (the frozen core as stored) | 500 | Na5Cu1Zn3Si3Se3Cl18 | 25.351 | 30 | −61952.94597 | 3.2239 6.2504 | 0.576 | 0.0611 |
| Our DFT code | r2scan (the frozen core as stored) | 500 | Na5Cu1Zn3Si3Se3Cl18 | 25.351 | 30 | −61952.94597 | 3.2239 6.2504 |  |  |
| Our DFT code | hse06 (the frozen core as stored) | 500 | Na5Cu1Zn3Si3Se3Cl18 | 25.351 | 4 | −61819.35087 | 2.3263 6.4531 |  |  |
| Our DFT code | r2scan (the frozen core as stored) | 500 | Na5Cu1Zn3Si3Se3Cl18 | 25.351 | 16 | −61952.94599 | 3.2221 6.2504 | 0.576 | 0.0611 |
| VASP | r2scan | 330 | Na5Cu1Zn3Si3Se3Cl18 | 25.351 | 16 | −279.72213 |  | 0.456 | 0.0925 |
| VASP | r2scan+rvv10 | 330 | Na5Cu1Zn3Si3Se3Cl18 | 25.351 | 16 | −272.18689 |  | −0.126 | 0.0659 |
| Our DFT code | r2scan | 500 | Na5Cu1Zn3Si3Se3Cl18 | 25.351 | 10 | −61952.96881 | 3.2285 6.2604 | 0.616 | 0.0455 |
| Our DFT code | r2scan | 500 | Na5Cu1Zn3Si3Se3Cl18 | 25.351 | 30 | −61952.96891 | 3.2285 6.2604 | 0.616 | 0.0454 |
| Our DFT code | r2scan | 500 | Na5Cu1Zn3Si3Se3Cl18 | 25.351 | 10 | −61952.96881 | 3.2285 6.2604 |  |  |

Its other runs
| Program | Run | Functional | Cutoff or basis | Atoms | k-mesh | Charge | Energy (eV) | Levels round the gap (eV) |
| --- | --- | --- | --- | --- | --- | --- | --- | --- |
| VASP | supercell | pbesol | 300 eV | 66 | one point |  | −240.49133 | 1.307 1.312 4.285 4.457 |
| VASP | supercell | pbesol | 300 eV | 65 | one point | -1 | −234.43998 | 1.159 1.188 4.237 4.439 |
| VASP | supercell | pbesol | 300 eV | 65 | one point | +1 | −236.39590 | 1.034 1.306 1.888 3.818 |
| VASP | supercell | pbesol | 300 eV | 65 | one point | +1 | −236.61049 | 1.206 1.322 2.343 3.945 |
| VASP | supercell | pbesol | 300 eV | 65 | one point | +1 | −236.62558 | 1.246 1.319 2.357 3.950 |
| VASP | supercell | pbesol | 300 eV | 65 | one point | -1 | −234.44895 | 1.193 1.211 4.260 4.459 |
| VASP | supercell | pbesol | 300 eV | 65 | one point |  | −235.34384 | 0.458 0.517 4.199 4.283; 0.481 0.583 0.780 4.216 |
| VASP | supercell | pbesol | 300 eV | 65 | one point |  | −234.91918 | 1.165 1.201 4.234 4.472; 1.157 1.194 1.793 4.242 |
| VASP | supercell | pbesol | 300 eV | 65 | one point |  | −235.34433 | 0.452 0.512 4.202 4.292; 0.474 0.579 0.773 4.219 |
| VASP | supercell | r2scan+rvv10 | 330 eV | 66 | one point |  | −544.39626 | 1.207 1.211 4.538 4.690 |
| VASP | supercell | r2scan+rvv10 | 330 eV | 65 | one point | -1 | −532.23858 | 1.085 1.101 4.506 4.687 |
| VASP | supercell | r2scan+rvv10 | 330 eV | 65 | one point | +1 | −533.75223 | 1.172 1.234 2.317 4.103 |
| VASP | supercell | r2scan+rvv10 | 330 eV | 65 | one point |  | −532.43396 | 1.061 1.105 4.474 4.699; 1.066 1.106 1.690 4.486 |
| VASP | supercell distorted for a carrier | pbesol | 300 eV | 65 | one point | -1 | −234.15543 | 1.458 1.803 4.306 4.513 |
| VASP | supercell distorted for a carrier | pbesol | 300 eV | 65 | one point | -1 | −234.15546 | 1.499 1.802 4.314 4.532 |
| VASP | supercell distorted for a carrier | pbesol | 300 eV | 65 | one point | -1 | −233.65344 | 1.304 2.034 4.269 4.464 |
| VASP | supercell distorted for a carrier | pbesol | 300 eV | 65 | one point | -1 | −233.67140 | 1.327 2.021 4.281 4.476 |
| VASP | supercell distorted for a carrier | r2scan+rvv10 | 330 eV | 65 | one point | -1 | −531.93331 | 1.449 1.710 4.582 4.800 |
| VASP | supercell | pbesol | 300 eV | 65 | one point | -1 | −234.44812 | 1.189 1.216 4.259 4.460 |
| VASP | supercell | pbesol | 300 eV | 66 | one point |  | −240.48044 | 1.266 1.315 4.283 4.461 |
| VASP | supercell | hse06 | 330 eV | 65 | one point | +1 | −270.93589 | 0.285 0.327 2.717 4.388 |
| VASP | supercell | hse06 | 330 eV | 66 | one point |  | −274.90135 | 0.284 0.287 4.823 5.006 |
| VASP | supercell | hse06 | 330 eV | 65 | one point | -1 | −269.24337 | 0.174 0.241 4.788 4.998 |
| VASP | supercell | hse06 | 330 eV | 65 | one point |  | −269.74188 | −0.262 0.010 4.646 4.894; −0.256 0.057 0.718 4.676 |
